# A search for the full decomposition for F1-1: Na9CaCu9Hg6Pd2Br36

Its self-consistent runs, the preliminary ones and those for corrections included. Energies and band edges depend on the cutoff and k-points, and different programs and functionals share no zero
| Program | Functional | Cutoff (eV) | Cell | Å³/atom | k-points | Energy (eV) | Pressure (GPa) | Largest force (eV/Å) |
| --- | --- | --- | --- | --- | --- | --- | --- | --- |
| VASP | r2scan+rvv10 (spin) | 500 | Ca1Br2 | 35.056 | 20 | −44.69833 |  | 0.0141 |
| VASP | r2scan+rvv10 | 600 | Ca1Br2 | 32.363 | 12 | −44.72710 | −0.009 | 0.0012 |
| VASP | r2scan+rvv10 | 600 | Ca1Br2 | 32.318 | 12 | −44.72714 | −0.000 | 0.0004 |
| VASP | r2scan+rvv10 | 600 | Ca1Br2 | 32.318 | 60 | −44.73030 | −0.004 | 0.0033 |
| VASP | r2scan+rvv10 (spin) | 500 | Br4Cu3 | 24.373 | 6 | −86.81515 |  | 0.0419 |
| VASP | r2scan+rvv10 | 600 | Br4Cu3 | 23.673 | 8 | −86.79821 | 0.002 | 0.0011 |
| VASP | r2scan+rvv10 (spin) | 500 | Br4Cu3 | 23.673 | 10 | −86.76819 |  | 0.0186 |
| VASP | r2scan+rvv10 | 500 | Br4Cu3 | 23.673 | 10 | −86.76499 |  | 0.0056 |
| VASP | r2scan+rvv10 (spin) | 500 | Br4Cu3 | 23.673 | 18 | −86.76785 |  | 0.0176 |
| VASP | r2scan+rvv10 (spin) | 500 | Br8Cu6 | 23.673 | 13 | −173.54582 |  | 0.0093 |
| VASP | r2scan+rvv10 | 500 | Br4Cu3 | 23.673 | 14 | −86.76822 |  | 0.0040 |
| VASP | r2scan+rvv10 (spin) | 600 | Br4Cu3 | 23.673 | 20 | −86.77556 | 0.049 | 0.0066 |
| VASP | r2scan+rvv10 (spin) | 600 | Br4Cu3 | 23.673 | 20 | −86.77556 | 0.066 | 0.0067 |
| VASP | r2scan+rvv10 (spin) | 500 | Hg2Br4 | 34.572 | 9 | −152.83681 |  | 0.0221 |
| VASP | r2scan+rvv10 | 600 | Hg2Br4 | 32.119 | 7 | −152.87808 | 0.015 | 0.0023 |
| VASP | r2scan+rvv10 | 600 | Hg2Br4 | 32.093 | 7 | −152.87812 | 0.001 | 0.0008 |
| VASP | r2scan+rvv10 | 600 | Hg2Br4 | 32.093 | 32 | −152.90248 | −0.039 | 0.0151 |
| VASP | r2scan+rvv10 (spin) | 500 | Na1Br1 | 26.321 | 10 | −19.96829 |  | 0.0000 |
| VASP | r2scan+rvv10 | 600 | Na1Br1 | 25.461 | 8 | −19.97009 | 0.025 | 0.0000 |
| VASP | r2scan+rvv10 | 600 | Na1Br1 | 25.461 | 20 | −19.97332 | 0.043 | 0.0000 |
| VASP | r2scan+rvv10 (spin) | 500 | Pd4Br8 | 29.590 | 8 | −193.35502 |  | 0.1436 |
| VASP | r2scan+rvv10 | 600 | Pd4Br8 | 26.268 | 6 | −193.61720 | −0.023 | 0.0085 |
| VASP | r2scan+rvv10 | 600 | Pd4Br8 | 25.935 | 6 | −193.64694 | 0.055 | 0.0117 |
| VASP | r2scan+rvv10 | 600 | Pd4Br8 | 25.935 | 24 | −193.62685 | 0.113 | 0.0364 |
| VASP | r2scan+rvv10 (spin) | 500 | Hg1Pd3 | 16.171 | 12 | −112.62493 |  | 0.0000 |
| VASP | r2scan+rvv10 | 600 | Hg1Pd3 | 15.916 | 21 | −112.62459 | −0.029 | 0.0000 |
| VASP | r2scan+rvv10 (spin) | 500 | Hg1Pd3 | 15.916 | 48 | −112.59358 |  | 0.0000 |
| VASP | r2scan+rvv10 | 500 | Hg1Pd3 | 15.916 | 48 | −112.59358 |  | 0.0000 |
| VASP | r2scan+rvv10 | 600 | Hg1Pd3 | 15.916 | 180 | −112.63591 | −0.100 | 0.0000 |
| VASP | r2scan+rvv10 (spin) | 500 | Ca2Br4 | 33.044 | 10 | −89.39726 |  | 0.0088 |
| VASP | r2scan+rvv10 | 600 | Ca2Br4 | 32.119 | 9 | −89.41488 | 0.013 | 0.0070 |
| VASP | r2scan+rvv10 | 600 | Ca2Br4 | 32.119 | 30 | −89.42229 | 0.006 | 0.0086 |
| VASP | r2scan+rvv10 (spin) | 500 | Cu8Pd1 | 11.918 | 9 | −106.05532 |  | 0.0232 |
| VASP | r2scan+rvv10 | 600 | Cu8Pd1 | 11.717 | 15 | −105.87511 | 0.072 | 0.0046 |
| VASP | r2scan+rvv10 (spin) | 500 | Cu8Pd1 | 11.717 | 42 | −105.87965 |  | 0.0189 |
| VASP | r2scan+rvv10 | 500 | Cu8Pd1 | 11.717 | 42 | −105.87965 |  | 0.0201 |
| VASP | r2scan+rvv10 | 600 | Cu8Pd1 | 11.717 | 78 | −105.82510 | −0.340 | 0.0126 |
| VASP | r2scan+rvv10 (spin) | 500 | Na12Hg8 | 27.248 | 6 | −433.11278 |  | 0.0199 |
| VASP | r2scan+rvv10 | 600 | Na12Hg8 | 26.649 | 6 | −433.20018 | −0.025 | 0.0102 |
| VASP | r2scan+rvv10 (spin) | 500 | Na12Hg8 | 26.649 | 12 | −433.12716 |  | 0.0378 |
| VASP | r2scan+rvv10 | 500 | Na12Hg8 | 26.649 | 12 | −433.12717 |  | 0.0368 |
| VASP | r2scan+rvv10 | 600 | Na12Hg8 | 26.649 | 18 | −433.18414 | 0.007 | 0.0212 |
| VASP | r2scan+rvv10 (spin) | 500 | Ca2Cu1Pd3 | 18.281 | 10 | −100.77745 |  | 0.0047 |
| VASP | r2scan+rvv10 | 600 | Ca2Cu1Pd3 | 17.930 | 13 | −100.89550 | 0.026 | 0.0099 |
| VASP | r2scan+rvv10 (spin) | 500 | Ca2Cu1Pd3 | 17.930 | 32 | −100.76177 |  | 0.0114 |
| VASP | r2scan+rvv10 | 500 | Ca2Cu1Pd3 | 17.930 | 32 | −100.76177 |  | 0.0116 |
| VASP | r2scan+rvv10 | 600 | Ca2Cu1Pd3 | 17.930 | 58 | −100.83449 | 0.148 | 0.0002 |
| VASP | r2scan+rvv10 (spin) | 500 | Ca2Pd4 | 18.961 | 8 | −111.78242 |  | 0.0000 |
| VASP | r2scan+rvv10 | 600 | Ca2Pd4 | 18.422 | 8 | −111.85557 | 0.236 | 0.0000 |
| VASP | r2scan+rvv10 (spin) | 500 | Ca2Pd4 | 18.422 | 16 | −111.79793 |  | 0.0000 |
| VASP | r2scan+rvv10 | 500 | Ca2Pd4 | 18.422 | 16 | −111.79793 |  | 0.0000 |
| VASP | r2scan+rvv10 | 600 | Ca2Pd4 | 18.422 | 22 | −111.84845 | 0.708 | 0.0000 |
| VASP | r2scan+rvv10 (spin) | 500 | Cu19Pd1 | 11.675 | 6 | −221.29171 |  | 0.0749 |
| VASP | r2scan+rvv10 | 600 | Cu19Pd1 | 11.475 | 10 | −221.89431 | −0.150 | 0.0008 |
| VASP | r2scan+rvv10 (spin) | 500 | Cu19Pd1 | 11.475 | 20 | −221.84624 |  | 0.0743 |
| VASP | r2scan+rvv10 | 500 | Cu19Pd1 | 11.475 | 20 | −221.84629 |  | 0.0732 |
| VASP | r2scan+rvv10 | 600 | Cu19Pd1 | 11.475 | 40 | −221.78898 | −0.150 | 0.0417 |
| VASP | r2scan+rvv10 (spin) | 500 | Na4Hg4 | 25.000 | 8 | −210.07323 |  | 0.0844 |
| VASP | r2scan+rvv10 | 600 | Na4Hg4 | 23.677 | 12 | −209.81886 | 0.030 | 0.0090 |
| VASP | r2scan+rvv10 | 600 | Na4Hg4 | 24.227 | 16 | −210.01280 | 0.043 | 0.0142 |
| VASP | r2scan+rvv10 | 600 | Na4Hg4 | 23.955 | 12 | −209.91125 | −0.011 | 0.0106 |
| VASP | r2scan+rvv10 | 600 | Na4Hg4 | 23.789 | 14 | −209.97971 | 0.000 | 0.0054 |
| VASP | r2scan+rvv10 | 600 | Na4Hg4 | 23.789 | 14 | −209.97966 | −0.002 | 0.0069 |
| VASP | r2scan+rvv10 (spin) | 500 | Na4Hg4 | 23.789 | 36 | −209.83953 |  | 0.0205 |
| VASP | r2scan+rvv10 | 500 | Na4Hg4 | 23.789 | 36 | −209.83953 |  | 0.0224 |
| VASP | r2scan+rvv10 | 600 | Na4Hg4 | 23.789 | 48 | −209.87854 | 0.214 | 0.0127 |
| VASP | r2scan+rvv10 (spin) | 500 | Na32Hg12 | 28.862 | 2 | −696.07547 |  | 0.1005 |
| VASP | r2scan+rvv10 | 600 | Na32Hg12 | 27.577 | 4 | −696.25193 | 0.035 | 0.0124 |
| VASP | r2scan+rvv10 | 600 | Na32Hg12 | 27.577 | 8 | −695.91014 | 0.138 | 0.0278 |

Further known sources of error: an incomplete relaxation.
